# A pull to the peak of the stress for S3071: SiMo3H22

Its self-consistent runs, the preliminary ones and those for corrections included. Energies and band edges depend on the cutoff and k-points, and different programs and functionals share no zero. A gap that is reported also takes in k-points off these meshes
| Program | Functional | Cutoff (eV) | Cell | Å³/atom | k-points | Energy (eV) | Band edges on its mesh (eV) | Pressure (GPa) | Largest force (eV/Å) |
| --- | --- | --- | --- | --- | --- | --- | --- | --- | --- |
| Our DFT code | r2scan+rvv10 | 500 | Mo3Si1H22 | 8.153 | 50 | −15884.26722 | 4.5964 4.9375 | 0.000 | 0.0004 |
| Our DFT code | r2scan+rvv10 | 500 | Mo3Si1H22 | 8.153 | 50 | −15884.26722 | 4.5964 4.9376 | 0.000 | 0.0005 |
| Our DFT code | r2scan+rvv10 | 500 | Mo3Si1H22 | 8.153 | 100 | −15884.26631 | 4.5958 4.9313 | 0.001 | 0.0050 |
| Our DFT code | r2scan+rvv10 | 500 | Mo3Si1H22 | 8.153 | 85 | −15884.26704 | 4.5967 4.9306 | 0.000 | 0.0025 |
| Our DFT code | r2scan+rvv10 | 500 | Mo3Si1H22 | 8.189 | 74 | −15884.25546 | 4.4781 4.8293 | −0.522 | 0.0010 |
| Our DFT code | r2scan+rvv10 | 500 | Mo3Si1H22 | 8.271 | 74 | −15884.25480 | 4.3952 4.7476 | −0.597 | 0.0005 |
| Our DFT code | r2scan+rvv10 | 500 | Mo3Si1H22 | 8.271 | 74 | −15884.25456 | 4.3887 4.7462 | −0.629 | 0.0010 |
| Our DFT code | r2scan+rvv10 | 500 | Mo3Si1H22 | 8.188 | 74 | −15884.25505 | 4.4812 4.8262 | −0.501 | 0.0007 |
| Our DFT code | r2scan+rvv10 | 500 | Mo3Si1H22 | 8.188 | 74 | −15884.25447 | 4.4785 4.8290 | −0.518 | 0.0009 |
| Our DFT code | r2scan+rvv10 | 500 | Mo3Si1H22 | 8.188 | 74 | −15884.25499 | 4.4782 4.8294 | −0.522 | 0.0005 |
| Our DFT code | r2scan+rvv10 | 500 | Mo3Si1H22 | 8.206 | 74 | −15884.25551 | 4.4592 4.8111 | −0.543 | 0.0011 |
| Our DFT code | r2scan+rvv10 | 500 | Mo3Si1H22 | 8.361 | 74 | −15884.10212 | 4.0819 4.4498 | −2.025 | 0.0008 |
| Our DFT code | r2scan+rvv10 | 500 | Mo3Si1H22 | 8.560 | 74 | −15883.65421 | 3.7133 4.0340 | −3.671 | 0.0071 |
| Our DFT code | r2scan+rvv10 | 500 | Mo3Si1H22 | 8.562 | 74 | −15883.65448 | 3.7107 4.0336 | −3.692 | 0.0057 |
| Our DFT code | r2scan+rvv10 | 500 | Mo3Si1H22 | 8.536 | 74 | −15883.65452 | 3.7347 4.0607 | −3.687 | 0.0050 |
| Our DFT code | r2scan+rvv10 | 500 | Mo3Si1H22 | 8.541 | 74 | −15883.65460 | 3.7300 4.0560 | −3.696 | 0.0036 |
| Our DFT code | r2scan+rvv10 | 500 | Mo3Si1H22 | 8.710 | 74 | −15883.04669 | 3.4744 3.8677 | −3.942 | 0.0034 |
| Our DFT code | r2scan+rvv10 | 500 | Mo3Si1H22 | 8.743 | 74 | −15883.05069 | 3.4716 3.8461 | −3.827 | 0.0055 |
| Our DFT code | r2scan+rvv10 | 500 | Mo3Si1H22 | 8.795 | 74 | −15883.05119 | 3.4316 3.8040 | −3.798 | 0.0098 |
| Our DFT code | r2scan+rvv10 | 500 | Mo3Si1H22 | 8.784 | 74 | −15883.05121 | 3.4396 3.8128 | −3.791 | 0.0024 |
| Our DFT code | r2scan+rvv10 | 500 | Mo3Si1H22 | 8.795 | 74 | −15883.05125 | 3.4293 3.8031 | −3.792 | 0.0043 |
| Our DFT code | r2scan+rvv10 | 500 | Mo3Si1H22 | 9.034 | 74 | −15882.93379 | 3.0942 4.0885 | −2.930 | 0.0093 |
| Our DFT code | r2scan+rvv10 | 500 | Mo3Si1H22 | 8.896 | 74 | −15882.94149 | 3.1971 4.1890 | −2.942 | 0.0054 |
| Our DFT code | r2scan+rvv10 | 500 | Mo3Si1H22 | 8.865 | 74 | −15882.94385 | 3.2346 4.2215 | −2.935 | 0.0057 |
| Our DFT code | r2scan+rvv10 | 500 | Mo3Si1H22 | 8.853 | 74 | −15882.94363 | 3.2462 4.2336 | −2.919 | 0.0101 |
| Our DFT code | r2scan+rvv10 | 500 | Mo3Si1H22 | 8.872 | 74 | −15882.94363 | 3.2275 4.2160 | −2.932 | 0.0038 |
| Our DFT code | r2scan+rvv10 | 500 | Mo3Si1H22 | 8.916 | 74 | −15882.76611 | 3.3457 3.7546 | −3.707 | 0.0056 |
| Our DFT code | r2scan+rvv10 | 500 | Mo3Si1H22 | 8.928 | 74 | −15882.76602 | 3.3356 3.7424 | −3.711 | 0.0049 |
